# A search for the whole electrode reaction for F1-420: Fe5Ni4O2F14

Its self-consistent runs, the preliminary ones and those for corrections included. Energies and band edges depend on the cutoff and k-points, and different programs and functionals share no zero
| Program | Functional | Cutoff (eV) | Cell | Å³/atom | k-points | Energy (eV) | Pressure (GPa) | Largest force (eV/Å) |
| --- | --- | --- | --- | --- | --- | --- | --- | --- |
| VASP | r2scan+rvv10 (spin) | 500 | Ni2F4 | 11.013 | 15 | −49.57130 |  | 0.0220 |
| VASP | r2scan+rvv10 (spin) | 600 | Ni2F4 | 10.957 | 12 | −49.61196 | −0.006 | 0.0001 |
| VASP | r2scan+rvv10 | 500 | Ni2F4 | 10.957 | 15 | −46.24056 |  | 0.0101 |
| VASP | r2scan+rvv10 (spin) | 500 | Ni2F4 | 10.957 | 15 | −49.57290 |  | 0.0072 |
| VASP | r2scan+rvv10 (spin) | 500 | Ni2F4 | 10.957 | 15 | −49.63571 |  | 0.0224 |
| VASP | r2scan+rvv10 (spin) | 500 | Ni4F8 | 10.957 | 9 | −99.21310 |  | 0.0619 |
| VASP | r2scan+rvv10 (spin) | 500 | Ni4F8 | 10.957 | 14 | −99.18633 |  | 0.0463 |
| VASP | r2scan+rvv10 (spin) | 500 | Ni2F4 | 10.957 | 16 | −49.57235 |  | 0.0079 |
| VASP | r2scan+rvv10 (spin) | 500 | Ni4F8 | 10.957 | 9 | −99.22373 |  | 0.1367 |
| VASP | r2scan+rvv10 (spin) | 600 | Ni2F4 | 10.957 | 42 | −49.67565 | −0.358 | 0.0312 |
| VASP | r2scan+rvv10 (spin) | 500 | Fe1Ni3 | 10.813 | 10 | −52.76735 |  | 0.0000 |
| VASP | r2scan+rvv10 (spin) | 600 | Fe1Ni3 | 10.695 | 19 | −52.90986 | −0.017 | 0.0000 |
| VASP | r2scan+rvv10 | 500 | Fe1Ni3 | 10.695 | 35 | −50.69724 |  | 0.0000 |
| VASP | r2scan+rvv10 (spin) | 500 | Fe1Ni3 | 10.695 | 35 | −52.76640 |  | 0.0000 |
| VASP | r2scan+rvv10 (spin) | 500 | Fe2Ni6 | 10.695 | 20 | −104.38504 |  | 0.0000 |
| VASP | r2scan+rvv10 (spin) | 500 | Fe1Ni3 | 10.695 | 40 | −52.76760 |  | 0.0000 |
| VASP | r2scan+rvv10 (spin) | 500 | Fe2Ni6 | 10.695 | 56 | −104.63525 |  | 0.0000 |
| VASP | r2scan+rvv10 (spin) | 500 | Fe1Ni3 | 10.695 | 44 | −52.76498 |  | 0.0000 |
| VASP | r2scan+rvv10 (spin) | 500 | Fe2Ni6 | 10.695 | 58 | −104.51468 |  | 0.0000 |
| VASP | r2scan+rvv10 (spin) | 600 | Fe1Ni3 | 10.695 | 110 | −52.90647 | 0.406 | 0.0000 |
| VASP | r2scan+rvv10 (spin) | 500 | Fe6O8 | 10.751 | 4 | −159.30043 |  | 0.0158 |
| VASP | r2scan+rvv10 (spin) | 600 | Fe6O8 | 10.684 | 8 | −159.68650 | 0.069 | 0.0109 |
| VASP | r2scan+rvv10 | 500 | Fe6O8 | 10.684 | 10 | −150.12415 |  | 0.5139 |
| VASP | r2scan+rvv10 (spin) | 500 | Fe6O8 | 10.684 | 10 | −159.29487 |  | 0.0166 |
| VASP | r2scan+rvv10 (spin) | 500 | Fe6O8 | 10.684 | 18 | −159.90878 |  | 0.4779 |
| VASP | r2scan+rvv10 (spin) | 500 | Fe6O8 | 10.684 | 10 | −160.63191 |  | 0.5359 |
| VASP | r2scan+rvv10 (spin) | 600 | Fe6O8 | 10.320 | 8 | −161.19191 | 0.100 | 0.0014 |
| VASP | r2scan+rvv10 (spin) | 600 | Fe6O8 | 10.320 | 20 | −161.19171 | −0.115 | 0.0290 |
| VASP | r2scan+rvv10 (spin) | 500 | Fe2Ni2F8 | 11.499 | 14 | −105.44856 |  | 0.0595 |
| VASP | r2scan+rvv10 (spin) | 600 | Fe2Ni2F8 | 11.438 | 14 | −105.59670 | −0.056 | 0.0113 |
| VASP | r2scan+rvv10 (spin) | 600 | Fe2Ni2F8 | 11.438 | 64 | −105.59727 | −0.061 | 0.0113 |
| VASP | r2scan+rvv10 | 500 | Fe2Ni2F8 | 11.438 | 26 | −98.01654 |  | 0.8262 |
| VASP | r2scan+rvv10 (spin) | 500 | Fe2Ni2F8 | 11.438 | 26 | −105.46277 |  | 0.0082 |
| VASP | r2scan+rvv10 (spin) | 500 | Fe2Ni2F8 | 11.438 | 26 | −105.51899 |  | 0.0565 |
| VASP | r2scan+rvv10 (spin) | 500 | Fe2Ni2F8 | 11.438 | 26 | −105.51488 |  | 0.0550 |
| VASP | r2scan+rvv10 (spin) | 500 | Fe2Ni2F8 | 11.438 | 26 | −105.58769 |  | 0.0479 |
| VASP | r2scan+rvv10 (spin) | 500 | Fe4Ni4F16 | 11.438 | 16 | −211.11158 |  | 0.0578 |
| VASP | r2scan+rvv10 (spin) | 500 | Fe2Ni2F8 | 11.438 | 26 | −105.46344 |  | 0.0078 |
| VASP | r2scan+rvv10 (spin) | 500 | Fe4Ni4F16 | 11.438 | 16 | −211.10884 |  | 0.0614 |
| VASP | r2scan+rvv10 (spin) | 600 | Fe2Ni2F8 | 11.438 | 53 | −105.72242 | −0.597 | 0.0617 |
| VASP | r2scan+rvv10 (spin) | 500 | Ni2F4 | 11.015 | 20 | −49.57163 |  | 0.0082 |
| VASP | r2scan+rvv10 (spin) | 600 | Ni2F4 | 10.912 | 16 | −49.61240 | 0.126 | 0.0004 |
| VASP | r2scan+rvv10 | 500 | Ni2F4 | 10.912 | 20 | −46.23547 |  | 0.0674 |
| VASP | r2scan+rvv10 (spin) | 500 | Ni2F4 | 10.912 | 20 | −49.57325 |  | 0.0028 |
| VASP | r2scan+rvv10 (spin) | 500 | Ni2F4 | 10.912 | 20 | −49.63451 |  | 0.0290 |
| VASP | r2scan+rvv10 (spin) | 500 | Ni4F8 | 10.912 | 12 | −99.21899 |  | 0.1341 |
| VASP | r2scan+rvv10 (spin) | 500 | Ni2F4 | 10.912 | 23 | −49.57471 |  | 0.0031 |
| VASP | r2scan+rvv10 (spin) | 500 | Ni4F8 | 10.912 | 16 | −99.21708 |  | 0.0487 |
| VASP | r2scan+rvv10 (spin) | 500 | Ni4F8 | 10.912 | 12 | −99.21323 |  | 0.0605 |
| VASP | r2scan+rvv10 (spin) | 500 | Ni4F8 | 10.912 | 15 | −99.22001 |  | 0.0397 |
| VASP | r2scan+rvv10 (spin) | 600 | Ni2F4 | 10.912 | 63 | −49.67395 | −0.353 | 0.0316 |
| VASP | r2scan+rvv10 (spin) | 500 | Ni8Fe1 | 10.623 | 11 | −114.53547 |  | 0.0339 |
| VASP | r2scan+rvv10 (spin) | 600 | Ni8Fe1 | 10.563 | 15 | −114.70332 | −0.030 | 0.0061 |
| VASP | r2scan+rvv10 | 500 | Ni8Fe1 | 10.563 | 42 | −111.96628 |  | 0.3050 |
| VASP | r2scan+rvv10 (spin) | 500 | Ni8Fe1 | 10.563 | 42 | −114.56387 |  | 0.0197 |
| VASP | r2scan+rvv10 (spin) | 500 | Ni8Fe1 | 10.563 | 42 | −113.48973 |  | 0.0942 |
| VASP | r2scan+rvv10 (spin) | 500 | Ni16Fe2 | 10.563 | 55 | −227.17855 |  | 0.3658 |
| VASP | r2scan+rvv10 (spin) | 500 | Ni8Fe1 | 10.563 | 46 | −114.55233 |  | 0.0215 |
| VASP | r2scan+rvv10 (spin) | 500 | Ni16Fe2 | 10.563 | 27 | −227.86290 |  | 0.1833 |
| VASP | r2scan+rvv10 (spin) | 500 | Ni16Fe2 | 10.563 | 42 | −228.07018 |  | 0.1783 |
| VASP | r2scan+rvv10 (spin) | 600 | Ni8Fe1 | 10.563 | 78 | −114.82458 | −0.845 | 0.0276 |
| VASP | r2scan+rvv10 (spin) | 500 | Fe4O6 | 10.229 | 13 | −111.10627 |  | 0.0813 |
| VASP | r2scan+rvv10 (spin) | 600 | Fe4O6 | 10.246 | 13 | −111.38241 | 0.034 | 0.0098 |
| VASP | r2scan+rvv10 (spin) | 600 | Fe4O6 | 10.246 | 32 | −111.38109 | 0.055 | 0.0086 |
| VASP | r2scan+rvv10 | 500 | Fe4O6 | 10.246 | 16 | −105.29700 |  | 0.7243 |
| VASP | r2scan+rvv10 (spin) | 500 | Fe4O6 | 10.246 | 16 | −111.11360 |  | 0.0332 |
| VASP | r2scan+rvv10 (spin) | 500 | Fe4O6 | 10.246 | 16 | −112.62895 |  | 0.1570 |
| VASP | r2scan+rvv10 (spin) | 500 | Fe4O6 | 10.246 | 16 | −112.04584 |  | 0.2175 |
| VASP | r2scan+rvv10 (spin) | 500 | Fe4O6 | 10.246 | 16 | −111.85829 |  | 0.4305 |
| VASP | r2scan+rvv10 (spin) | 500 | Fe8O12 | 10.246 | 20 | −223.94568 |  | 0.2149 |
| VASP | r2scan+rvv10 (spin) | 500 | Fe8O12 | 10.246 | 20 | −224.32247 |  | 0.3782 |
| VASP | r2scan+rvv10 (spin) | 600 | Fe4O6 | 9.866 | 6 | −113.00784 | 0.116 | 0.0030 |
| VASP | r2scan+rvv10 (spin) | 500 | Fe4Ni2F12 | 11.667 | 9 | −161.25613 |  | 0.1115 |
| VASP | r2scan+rvv10 (spin) | 600 | Fe4Ni2F12 | 11.619 | 9 | −161.52709 | −0.072 | 0.0212 |
| VASP | r2scan+rvv10 (spin) | 600 | Fe4Ni2F12 | 11.619 | 24 | −161.52689 | −0.070 | 0.0224 |
| VASP | r2scan+rvv10 | 500 | Fe4Ni2F12 | 11.619 | 12 | −149.65739 |  | 0.9837 |
| VASP | r2scan+rvv10 (spin) | 500 | Fe4Ni2F12 | 11.619 | 12 | −161.27243 |  | 0.0332 |
| VASP | r2scan+rvv10 (spin) | 500 | Fe4Ni2F12 | 11.619 | 12 | −161.44520 |  | 0.0437 |
| VASP | r2scan+rvv10 (spin) | 500 | Fe4Ni2F12 | 11.619 | 12 | −161.32521 |  | 0.0760 |
| VASP | r2scan+rvv10 (spin) | 500 | Fe4Ni2F12 | 11.619 | 12 | −161.38169 |  | 0.1047 |
| VASP | r2scan+rvv10 (spin) | 500 | Fe4Ni2F12 | 11.619 | 12 | −161.31239 |  | 0.0464 |
| VASP | r2scan+rvv10 (spin) | 600 | Fe4Ni2F12 | 11.619 | 18 | −161.70050 | −0.698 | 0.0530 |
| VASP | r2scan+rvv10 (spin) | 500 | Fe2F6 | 12.283 | 13 | −67.98417 |  | 0.0476 |
| VASP | r2scan+rvv10 (spin) | 600 | Fe2F6 | 11.910 | 10 | −68.11819 | 0.039 | 0.0014 |
| VASP | r2scan+rvv10 | 500 | Fe2F6 | 11.910 | 13 | −63.11580 |  | 0.6663 |
| VASP | r2scan+rvv10 (spin) | 500 | Fe2F6 | 11.910 | 13 | −67.98947 |  | 0.0117 |
| VASP | r2scan+rvv10 (spin) | 500 | Fe2F6 | 11.910 | 13 | −68.33159 |  | 0.1159 |
| VASP | r2scan+rvv10 (spin) | 500 | Fe4F12 | 11.910 | 16 | −136.20678 |  | 0.1328 |
| VASP | r2scan+rvv10 (spin) | 500 | Fe4F12 | 11.910 | 8 | −136.34068 |  | 0.2056 |
| VASP | r2scan+rvv10 (spin) | 500 | Fe4F12 | 11.910 | 16 | −136.43429 |  | 0.1441 |
| VASP | r2scan+rvv10 (spin) | 600 | Fe2F6 | 11.945 | 10 | −68.47522 | 0.005 | 0.0031 |
| VASP | r2scan+rvv10 (spin) | 500 | Fe2O1F3 | 11.515 | 24 | −57.91001 |  | 0.1225 |
| VASP | r2scan+rvv10 (spin) | 600 | Fe2O1F3 | 11.511 | 44 | −58.02919 | 0.066 | 0.0178 |
| VASP | r2scan+rvv10 | 500 | Fe2O1F3 | 11.511 | 64 | −54.30533 |  | 0.7553 |
| VASP | r2scan+rvv10 (spin) | 500 | Fe2O1F3 | 11.511 | 64 | −57.90893 |  | 0.0529 |
| VASP | r2scan+rvv10 (spin) | 500 | Fe2O1F3 | 11.511 | 64 | −58.22937 |  | 0.6934 |
| VASP | r2scan+rvv10 (spin) | 500 | Fe4O2F6 | 11.511 | 33 | −116.08829 |  | 0.7122 |
| VASP | r2scan+rvv10 (spin) | 500 | Fe4O2F6 | 11.511 | 40 | −115.82791 |  | 0.4773 |
| VASP | r2scan+rvv10 (spin) | 500 | Fe4O2F6 | 11.511 | 40 | −116.39030 |  | 0.6617 |
| VASP | r2scan+rvv10 (spin) | 500 | Fe4O2F6 | 11.511 | 52 | −116.37528 |  | 0.7483 |
| VASP | r2scan+rvv10 (spin) | 500 | Fe4O2F6 | 11.511 | 33 | −116.09243 |  | 0.7827 |
| VASP | r2scan+rvv10 (spin) | 600 | Fe2O1F3 | 11.299 | 44 | −58.38088 | 0.112 | 0.0110 |
| VASP | r2scan+rvv10 (spin) | 600 | Fe4O2F6 | 11.338 | 31 | −116.66422 | 0.078 | 0.0342 |
| VASP | r2scan+rvv10 (spin) | 600 | Fe2O1F3 | 11.299 | 193 | −58.37845 | 0.114 | 0.0389 |
| VASP | r2scan+rvv10 (spin) | 500 | Na1F1 | 12.387 | 16 | −12.08489 |  | 0.0000 |
| VASP | r2scan+rvv10 | 600 | Na1F1 | 11.807 | 10 | −12.09076 | −0.020 | 0.0000 |
| VASP | r2scan+rvv10 | 600 | Na1F1 | 11.807 | 35 | −12.09080 | 0.127 | 0.0000 |
| VASP | r2scan+rvv10 (spin) | 500 | Fe1Ni1 | 11.141 | 30 | −27.74174 |  | 0.0000 |
| VASP | r2scan+rvv10 (spin) | 600 | Fe1Ni1 | 10.987 | 90 | −27.83966 | 0.117 | 0.0000 |
| VASP | r2scan+rvv10 | 500 | Fe1Ni1 | 10.987 | 168 | −26.35288 |  | 0.0000 |
| VASP | r2scan+rvv10 (spin) | 500 | Fe1Ni1 | 10.987 | 168 | −27.74136 |  | 0.0000 |
| VASP | r2scan+rvv10 (spin) | 500 | Fe2Ni2 | 10.987 | 100 | −54.21281 |  | 0.0000 |
| VASP | r2scan+rvv10 (spin) | 500 | Fe1Ni1 | 10.987 | 180 | −27.74056 |  | 0.0000 |
| VASP | r2scan+rvv10 (spin) | 500 | Fe2Ni2 | 10.987 | 105 | −54.93056 |  | 0.0000 |
| VASP | r2scan+rvv10 (spin) | 500 | Fe1Ni1 | 10.987 | 189 | −27.74036 |  | 0.0000 |
| VASP | r2scan+rvv10 (spin) | 500 | Fe2Ni2 | 10.987 | 180 | −54.83879 |  | 0.0000 |
| VASP | r2scan+rvv10 (spin) | 500 | Fe2Ni2 | 10.987 | 100 | −54.72231 |  | 0.0000 |
| VASP | r2scan+rvv10 (spin) | 500 | Fe1Ni1 | 10.987 | 195 | −27.74266 |  | 0.0000 |
| VASP | r2scan+rvv10 (spin) | 500 | Fe2Ni2 | 10.987 | 185 | −54.53595 |  | 0.0000 |
| VASP | r2scan+rvv10 (spin) | 500 | Fe1Ni1 | 10.987 | 205 | −27.74255 |  | 0.0000 |
| VASP | r2scan+rvv10 (spin) | 600 | Fe1Ni1 | 10.987 | 432 | −27.83192 | 0.427 | 0.0000 |
